# The filling of voids for S2: ErAs3O9

Its self-consistent runs, the preliminary ones and those for corrections included. Energies and band edges depend on the cutoff and k-points, and different programs and functionals share no zero
| Program | Functional | Cutoff (eV) | Cell | Å³/atom | k-points | Energy (eV) | Pressure (GPa) | Largest force (eV/Å) |
| --- | --- | --- | --- | --- | --- | --- | --- | --- |
| VASP | r2scan+rvv10 (spin, 4f in the core) | 500 | Er2As6O18 | 11.323 | 10 | −306.18390 |  | 0.0069 |
| VASP | r2scan+rvv10 (4f in the core) | 600 | Er2As6O18 | 11.323 | 6 | −306.18204 | 0.009 | 0.0074 |
| VASP | r2scan+rvv10 (spin, 4f in the core) | 500 | Er2As6O18H2 | 10.774 | 8 | −314.27926 |  | 0.6182 |
| VASP | r2scan+rvv10 (4f in the core) | 600 | Er2As6O18H2 | 10.733 | 6 | −314.32243 | 0.011 | 0.0219 |
| VASP | r2scan+rvv10 (spin, 4f in the core) | 500 | Er2As6O18H6 | 12.865 | 10 | −328.67814 |  | 0.6506 |
| VASP | r2scan+rvv10 (4f in the core) | 600 | Er2As6O18H6 | 12.366 | 7 | −328.81620 | 0.007 | 0.0193 |
| VASP | r2scan+rvv10 (spin, 4f in the core) | 500 | Er2As6O18H2 | 10.733 | 8 | −314.30992 |  | 0.0724 |
| VASP | r2scan+rvv10 (4f in the core) | 600 | Er2As6O18H2 | 10.731 | 8 | −314.32512 | 0.011 | 0.0105 |
| VASP | r2scan+rvv10 (4f in the core) | 600 | Er2As6O18H2 | 10.731 | 23 | −314.32542 | 0.025 | 0.0108 |
| VASP | r2scan+rvv10 (spin) | 500 | As8O20 | 12.287 | 9 | −264.60249 |  | 0.0824 |
| VASP | r2scan+rvv10 | 600 | As8O20 | 12.138 | 6 | −264.63258 | −0.054 | 0.0322 |
| VASP | r2scan+rvv10 | 600 | As8O20 | 12.138 | 18 | −264.64078 | −0.045 | 0.0331 |
| VASP | r2scan+rvv10 (spin) | 500 | As8O16 | 14.056 | 9 | −237.00741 |  | 0.1662 |
| VASP | r2scan+rvv10 | 600 | As8O16 | 13.370 | 6 | −237.08658 | 0.085 | 0.0132 |
| VASP | r2scan+rvv10 | 600 | As8O16 | 13.370 | 18 | −237.09270 | 0.038 | 0.0136 |
| VASP | r2scan+rvv10 (spin, 4f in the core) | 500 | Er2As2O8 | 12.832 | 9 | −174.24599 |  | 0.4614 |
| VASP | r2scan+rvv10 (4f in the core) | 600 | Er2As2O8 | 12.645 | 6 | −174.27103 | 0.006 | 0.0028 |
| VASP | r2scan+rvv10 (4f in the core) | 600 | Er2As2O8 | 12.645 | 18 | −174.27216 | 0.001 | 0.0043 |
| VASP | r2scan+rvv10 (spin) | 500 | H5As3O10 | 10.502 | 16 | −138.96517 |  | 0.1201 |
| VASP | r2scan+rvv10 | 600 | H5As3O10 | 9.903 | 13 | −139.04401 | 0.015 | 0.0209 |
| VASP | r2scan+rvv10 | 600 | H5As3O10 | 9.903 | 71 | −139.04471 | −0.060 | 0.0215 |
| VASP | r2scan+rvv10 (4f in the core) | 600 | Er2As6O18H2 | 10.731 | 13 | −314.32520 | 0.023 | 0.0107 |
